# Phonons of NiO in DFT: Fe5Ni4O2F14

Calculated with VASP (r²SCAN+rVV10) and phonopy.

## The displacements

| Run | Atom | Displacement (Å) | Energy above the undisplaced cell (meV) | Restoring force over displacement (eV/Å²) | Electronic steps |
| --- | --- | --- | --- | --- | --- |
| 1 | O 1 | −0.0047 −0.0047 −0.0189 | 2.19 | 9.287 | 25 |
| 2 | Ni 28 | −0.0047 −0.0047 −0.0189 | 2.77 | 11.875 | 27 |
| 3 | O 1 | 0.0047 0.0047 0.0189 | 2.20 | 9.330 | 28 |
| 4 | Ni 28 | 0.0047 0.0047 0.0189 | 2.77 | 11.871 | 27 |

## The run that the report quotes

```
DAV:  21    -0.551488757974E+03    0.46299E-04   -0.12411E-05 18792   0.560E-02    0.861E-03
DAV:  22    -0.551488785151E+03   -0.27177E-04   -0.44396E-06 14088   0.403E-02    0.465E-03
DAV:  23    -0.551488808126E+03   -0.22975E-04   -0.13730E-06 11040   0.295E-02    0.359E-03
DAV:  24    -0.551488814749E+03   -0.66231E-05   -0.11780E-06 10896   0.204E-02    0.222E-03
DAV:  25    -0.551488806547E+03    0.82020E-05   -0.10096E-06 10896   0.173E-02    0.107E-03
DAV:  26    -0.551488801300E+03    0.52473E-05   -0.10675E-06 10880   0.157E-02    0.870E-04
DAV:  27    -0.551488800066E+03    0.12334E-05   -0.77920E-07 10880   0.172E-02
   1 F= -.55148880E+03 E0= -.55148880E+03  d E =-.371779E-17  mag=    54.0000
```

```
  FREE ENERGIE OF THE ION-ELECTRON SYSTEM (eV)
  ---------------------------------------------------
  free  energy   TOTEN  =      -551.48880007 eV

  energy  without entropy=     -551.48880007  energy(sigma->0) =     -551.48880007
 POSITION                                       TOTAL-FORCE (eV/Angst)
 -----------------------------------------------------------------------------------
      0.00000      0.00000      0.00000        -0.005589     -0.005589     -0.007612
      4.17786     -6.26679     -6.26679         0.009856      0.001652      0.009554
      4.17786     -4.17786     -4.17786         0.004016     -0.002324      0.000222
      4.17786     -2.08893     -2.08893        -0.000238     -0.000238     -0.001076
      2.08893     -2.08893     -8.35572         0.004050     -0.002153     -0.000224
      8.35572     -6.26679     -6.26679         0.010726      0.001617      0.009203
      8.35572     -4.17786     -4.17786        -0.005723     -0.005723     -0.006915
      6.26679     -4.17786    -10.44464         0.000537      0.005095     -0.002671
      0.00000     -2.08893     -6.26679         0.001652      0.009856      0.009554
      6.26679     -6.26679     -4.17786         0.002357      0.002357      0.046072
      6.26679     -4.17786     -2.08893        -0.003836     -0.003794     -0.008907
      4.17786     -4.17786     -8.35572        -0.002153      0.004050     -0.000224
      4.17786     -2.08893     -6.26679         0.000355      0.000355      0.001069
      4.17786      0.00000     -4.17786        -0.004380     -0.001682     -0.001094
      8.35572     -6.26679    -10.44464         0.005095      0.000537     -0.002671
      8.35572     -4.17786     -8.35572         0.002958      0.002958      0.000801
      2.08893     -2.08893     -4.17786        -0.002324      0.004016      0.000222
      2.08893      0.00000     -2.08893        -0.003794     -0.003836     -0.008907
      6.26679     -6.26679     -8.35572         0.002591      0.002591      0.035961
      6.26679     -4.17786     -6.26679         0.001617      0.010726      0.009203
      6.26679     -2.08893     -4.17786        -0.001682     -0.004380     -0.001094
      4.17786     -2.08893    -10.44464         0.003134      0.003134      0.000772
     10.44464     -6.26679     -8.35572         0.004893      0.000361     -0.003017
      4.17786     -4.17786      0.00000        -0.004531     -0.001865     -0.001484
      6.26679     -2.08893     -8.35572         0.000361      0.004893     -0.003017
      2.08893     -2.08893      0.00000        -0.001865     -0.004531     -0.001484
      2.08893     -4.17786     -6.26679         0.000270      0.000270      0.001202
      6.27150     -6.26207     -6.24793        -0.055318     -0.055318     -0.224158
      6.26679     -4.17786     -4.17786        -0.000098      0.026603      0.020620
      4.17786     -4.17786    -10.44465         0.001175     -0.000835      0.001960
      4.17786     -2.08893     -8.35572        -0.002901     -0.002901      0.000272
     10.44464     -6.26679     -6.26679         0.005318      0.001843      0.003941
      8.35572     -6.26679    -12.53357         0.005592      0.001921      0.004109
      2.08893     -4.17786     -4.17786        -0.002800     -0.002800      0.000457
      2.08893     -2.08893     -2.08893         0.001179     -0.000913      0.001637
      8.35572     -6.26679     -4.17786         0.026603     -0.000098      0.020620
      6.26679     -6.26679    -10.44465         0.001880      0.001880      0.019275
      6.26679     -4.17786     -8.35572        -0.001560     -0.020967      0.007250
      6.26679     -2.08893     -6.26679         0.001843      0.005318      0.003941
      4.17786     -2.08893    -12.53357         0.010214      0.010214     -0.004575
      4.17786     -6.26679     -4.17786        -0.020669     -0.001496      0.007617
      4.17786     -4.17786     -2.08893        -0.000913      0.001179      0.001637
      2.08893     -4.17786     -8.35572         0.000682      0.000682      0.000284
      2.08893     -2.08893    -10.44465        -0.000835      0.001175      0.001960
      8.35572     -6.26679     -8.35572        -0.020967     -0.001560      0.007250
      8.35572     -4.17786     -6.26679         0.009926      0.009926     -0.004827
      6.26679     -4.17786    -12.53357         0.001921      0.005592      0.004109
     -0.00000     -2.08893     -4.17786        -0.001496     -0.020669      0.007617
      6.26679     -6.26679     -2.08893         0.002004      0.002004      0.019129
      4.17786     -6.26679     -8.35572         0.026024     -0.000385      0.019621
      4.17786     -4.17786     -6.26679        -0.002713     -0.002883     -0.006844
     -0.00000     -2.08893     -8.35572        -0.000385      0.026024      0.019621
      2.08893     -2.08893     -6.26679        -0.002883     -0.002713     -0.006844
      4.17786     -2.08893     -4.17786         0.000823      0.000823      0.000881
 -----------------------------------------------------------------------------------
    total drift:                               -0.000853     -0.000854     -0.004030
```

## Frequencies at the wave vectors that the supercell holds, in THz

(−0.111, 0.222, 0.222): 4.27 4.59 7.88 10.14 10.34 14.95

(0.333, 0.333, 0.333): 5.13 5.13 8.26 9.84 9.84 16.59

(−0.222, 0.444, 0.444): 5.37 6.55 7.56 11.08 12.36 13.80

(−0.111, −0.444, −0.111): 5.43 5.89 8.70 9.92 10.37 16.15

(0.000, −0.333, 0.333): 5.83 6.80 7.89 10.82 12.23 14.41

Further known sources of error: the phonons' missing dipole–dipole term.
